# Excerpts of the magnetic runs: VBSO3 (part 3 of 3)

These runs are our DFT code's, and start from VASP's structure. Unless another functional is named they are based on r²SCAN, with a Hubbard U where the polymorph has one.

The nominal charges in VBSO3 are V +5, B +3, S -2 and O -2.

The order that is called the lowest from here on, polymorph S40
duududduudduduud in 101/011/002

Heisenberg fit, E = −Σ J s·s′ over pairs of unit spins within 7.0 Å, polymorph S40: 38 orders, rms energy 100.541 meV, rms miss of an order that is left out 9.934 meV
pair  distance (Å)  pairs a cell  J (meV)         error (meV)
V–V   3.03–3.14     6             1.047           0.280
V–V   3.30–3.38     4             19.884          0.342
V–V   4.26–4.44     2             0.544           0.600
V–V   4.57–4.69     4             0.450           0.403
V–V   4.84–4.93     2             -0.774          0.622
V–V   5.10–5.29     7             0.725           0.359
V–V   5.32–5.49     7             -0.054          0.335
V–V   5.52–5.71     7             -0.262          0.288
V–V   5.79–5.98     2             0.296           0.474
V–V   6.01–6.21     13            -0.099          0.134
V–V   6.25–6.40     5             -0.153          0.302
V–V   6.53–6.71     5             -0.286          0.255
V–V   6.75–6.92     8             0.159           0.193
V–V   6.95–6.98     2             not determined

Our DFT code, HSE06, polymorph S40, the lowest order, run in supercell 101/011/002
Crystal: 96 atoms, lattice volume = 1338.823 Å³
Magnetization: 0.0000 μB (320.0000 up, 320.0000 down)
Absolute magnetization: 28.2032 μB (∫|ρ↑−ρ↓|, with the PAW one-centre terms)
E sigma→0 (E₀):  -90815.876891 eV

Our DFT code, HSE06, polymorph S40, a rival (uuuuuuuu in 100/010/001), run in supercell 101/011/002
Crystal: 96 atoms, lattice volume = 1338.823 Å³
Magnetization: 24.0000 μB (332.0000 up, 308.0000 down)
Absolute magnetization: 28.3189 μB (∫|ρ↑−ρ↓|, with the PAW one-centre terms)
E sigma→0 (E₀):  -90815.829229 eV

That rival above the lowest order, polymorph S40. It is the closest among the orders that fit one supercell with the lowest, kept their moments before the hybrid and differ from it in the fitted pairs' alignments. The hybrid's difference is rounded to a hundredth of a meV
functional  meV a primitive cell
r²SCAN+U    0.695
HSE06       23.830

Classical Monte Carlo on the fitted couplings, without anisotropy, polymorph S40. Those that aren't determined keep the damped fit's own values. The order parameter m is the root of the spins' share in their strongest wavevector, and the other columns are the largest cell's. χ is from the net moment's mean square with nothing subtracted, so in a cell with a net moment it grows with the cell
T (K)  m, 384 spins  m, 1024 spins  m, 3456 spins  C (k_B a spin)  χ (μB/T a spin)  net moment / saturation  wavevector
2      0.926         0.912          0.895          1.15            0.139            0.015                    0.333 0.667 0.5
2.55   0.904         0.881          0.856          1.03            0.154            0.017                    0.333 0.667 0.5
3.39   0.882         0.832          0.795          0.96            0.149            0.020                    0.333 0.667 0.5
4.49   0.817         0.773          0.747          1.16            0.187            0.025                    0.333 0.667 0.5
5.56   0.728         0.658          0.661          1.24            0.174            0.026                    0.333 0.667 0.5
7.37   0.641         0.353          0.299          1.31            0.16             0.030                    0.417 0.667 0.5
9.79   0.425         0.274          0.158          1.16            0.151            0.033                    0.333 0.667 0.667
12.1   0.339         0.229          0.136          0.97            0.138            0.035                    0.333 0.667 0.5
16.1   0.291         0.192          0.114          0.87            0.109            0.036                    0.5 0.5 0.333

Peaks in that Monte Carlo, polymorph S40
spins  peak of m's variance (K)  maximum of smoothed C (K)  its height (k_B a spin)
384    8.45                      7.91                       1.39
1024   6.83                      4.49                       1.22
3456   6.02                      7.91                       1.38
peak of m's variance for 8 sets of couplings drawn from the fit's errors, each cooled through half as many temperatures, 384 spins (K): 4.39, 9.96, 13.13, 10.3, 6.52, 9.97, 11.38, 8.02
their standard deviation (K): 2.78
m at the lowest temperature (2 K), from the smallest cell to the largest: 0.926, 0.912, 0.895
the largest cell's strongest wavevector at the 18 temperatures below the peak: 0.333 0.667 0.5 at 18
its highest m there: 0.895

The lowest order after its own relaxation in r²SCAN+U+D4, polymorph S40. A supercell has its own k-mesh, so this energy doesn't compare with the primitive cell's
state         atoms  volume (Å³ an atom)  space group  E (eV)        gap (eV)  moments (μB)
lowest order  96     13.943               P1           -90988.77584  1.571     O |m| 0.00 to 0.19 V |m| 0.85 to 1.54


Our DFT code, the lowest of the runs with spin–orbit coupling, polymorph S40. Fully relativistic potentials give this energy a zero of its own.
  R²SCAN+U gives a shell that isn't half full too little orbital moment, in an f shell by several times, so its orbital and total
  moments here are unreliable
Magnetization: |M| = 0.0000 μB,  M = (+0.0000, +0.0000, +0.0000) μB
E sigma→0 (E₀):  -90961.657835 eV
--- Hubbard shell moments (per corrected site; Tr N in electrons; μ in μ_B) ---
  shell 0 (V): Tr N=3.1418  μ_S=(+0.7333, -0.8005, -0.8993)  μ_L=(-0.0137, +0.0121, +0.0137)  μ=(+0.7197, -0.7883, -0.8857)
  shell 1 (V): Tr N=3.0730  μ_S=(-0.6763, +0.7385, +0.8295)  μ_L=(+0.0077, -0.0151, -0.0073)  μ=(-0.6686, +0.7234, +0.8222)
  shell 2 (V): Tr N=3.1762  μ_S=(-1.0676, +1.1657, +1.3096)  μ_L=(+0.0194, -0.0278, -0.0228)  μ=(-1.0482, +1.1379, +1.2868)
  shell 3 (V): Tr N=3.0833  μ_S=(+1.0334, -1.1286, -1.2678)  μ_L=(-0.0079, +0.0225, +0.0245)  μ=(+1.0255, -1.1060, -1.2433)
  shell 4 (V): Tr N=3.1562  μ_S=(-0.6834, +0.7464, +0.8382)  μ_L=(+0.0101, -0.0132, -0.0078)  μ=(-0.6733, +0.7332, +0.8304)
  (the other shells' lines are left out)



Our DFT code, high-frequency dielectric tensor by linear response in HSE06, polymorph S40, and the hybrid's share of exact exchange
  3.398   -0.245    0.240
 -0.245    4.589   -0.712
  0.240   -0.712    4.177
3 / trace = 3 / 12.164 = 0.247
Our DFT code warned that the k-mesh looks too coarse for this response.

On the structure relaxed in r2SCAN+EpsX+D4, polymorph S40 (96 atoms, P1, 13.524 Å³ an atom). The gaps are between the points of a coarse k-mesh, and so are upper limits
method and order                E (eV)        gap (eV)  net moment (μB)  moments (μB)
r2SCAN+EpsX+D4, lowest order    -91001.2736   3.179     0.0              O |m| 0.00 to 0.13 V |m| 0.77 to 1.46
r2SCAN+EpsX+D4, parallel spins  -91001.20498  3.001     24.0             O |m| 0.00 to 0.13 V |m| 0.77 to 1.47
HSE06+D4, lowest order          -90831.30488  2.258     0.0              O |m| 0.00 to 0.11 V |m| 0.76 to 1.43

The lowest order's own cell after that relaxation, and its moments over 0.3 μB, polymorph S40
a =   3.2690   9.9507   0.0357  (Å; length 10.474)
b =  12.2541   0.0162   0.0286  (Å; length 12.254)
c =  -5.1095   3.4321 -10.6539  (Å; length 12.304)
element  fractional position   moment (μB)
V        0.9889 0.1809 0.2298  -0.79
V        0.2425 0.3029 0.9110  +0.77
V        0.0142 0.3117 0.7501  +1.43
V        0.7461 0.1996 0.0885  -1.43
V        0.5033 0.6849 0.2296  +0.78
V        0.7716 0.7801 0.8903  -1.45
V        0.4961 0.8131 0.7740  -0.77
V        0.2315 0.7256 0.1134  +1.46
V        0.9889 0.6809 0.2298  +0.79
V        0.2425 0.8029 0.9110  -0.77
V        0.0142 0.8117 0.7501  -1.43
V        0.7461 0.6996 0.0885  +1.43
V        0.5033 0.1849 0.2296  -0.78
V        0.7716 0.2801 0.8903  +1.45
V        0.4961 0.3131 0.7740  +0.77
V        0.2315 0.2256 0.1134  -1.46

Starting structure, polymorph S52, from a relaxation in r²SCAN+rVV10 that was later run again
atoms  volume (Å³ an atom)
24     13.664

The state that goes on, after relaxation of the cell and atoms in r²SCAN+D4, polymorph S52
state    atoms  volume (Å³ an atom)  space group  E (eV)        gap (eV)  moments (μB)
start 1  24     13.881               P1           -22761.46697  0.712     O |m| 0.00 to 0.15 V +1.35,+1.14,+1.05,-0.56

The primitive cell to which the supercells and wavevectors below refer, and its spins, polymorph S52
a =   5.3997  -0.0410   0.2140  (Å; length 5.404)
b =   2.0655   5.7539   0.2125  (Å; length 6.117)
c =  -2.6593  -0.4137  10.5782  (Å; length 10.915)
element  fractional position   moment (μB)
V        0.9936 0.3428 0.7547  +1.35
V        0.4349 0.8525 0.3871  +1.14
V        0.9971 0.6573 0.2474  +1.05
V        0.5628 0.1530 0.6135  -0.56

Collinear spin orders in r²SCAN, polymorph S52: the lowest 14 of 52, each against parallel spins in its own supercell (rows of the matrix on the primitive cell)
supercell    spins                     above parallel (meV a primitive cell)  gap (eV)
101/011/002  uudddduu (sizes changed)  -14.023                                0.94
101/010/002  uudddduu (sizes changed)  -8.078                                 0.89
110/020/001  ududdudu (sizes changed)  -6.976                                 0.95
100/010/001  uddu (sizes changed)      -4.021                                 0.82
110/020/001  uudddduu (sizes changed)  -3.870                                 0.88
100/020/001  udduduud (sizes changed)  -2.796                                 0.94
100/011/002  uuuudddd (sizes changed)  0.293                                  0.94
101/010/002  ududdudu (sizes changed)  0.311                                  0.78
101/011/002  ududdudu (sizes changed)  3.196                                  0.88
200/010/001  uudddduu (sizes changed)  3.984                                  0.78
100/011/002  udduduud (sizes changed)  7.379                                  0.89
100/020/001  uuuudddd (sizes changed)  10.405                                 0.88
100/010/001  uddd                      134.825                                0.69
100/011/002  uuuddddu                  138.057                                0.83
sizes changed or none kept: the order's moments changed size by over a third, or vanished. It is ranked, but left out of any Heisenberg fit

The order that is called the lowest from here on, polymorph S52
uudddduu (sizes changed) in 101/011/002

The lowest order after its own relaxation in r²SCAN+D4, polymorph S52. A supercell has its own k-mesh, so this energy doesn't compare with the primitive cell's
state         atoms  volume (Å³ an atom)  space group  E (eV)        gap (eV)  moments (μB)
lowest order  48     13.879               P-1          -45523.40442  1.023     O |m| 0.00 to 0.15 V +1.05,+1.12,-1.05,-1.13,-1.05,-1.12,+1.05,+1.13


Our DFT code, the lowest of the runs with spin–orbit coupling, polymorph S52. Fully relativistic potentials give this energy a zero of its own.
Magnetization: |M| = 0.0000 μB,  M = (+0.0000, -0.0000, +0.0000) μB
E sigma→0 (E₀):  -45509.836854 eV

Our DFT code, high-frequency dielectric tensor by linear response in HSE06, polymorph S52, and the hybrid's share of exact exchange
  5.179   -0.696   -1.068
 -0.696    4.077    0.767
 -1.068    0.768    4.512
3 / trace = 3 / 13.768 = 0.218
Our DFT code warned that the k-mesh looks too coarse for this response.

On the structure relaxed in r2SCAN+EpsX+D4, polymorph S52 (48 atoms, P-1, 13.804 Å³ an atom). The gaps are between the points of a coarse k-mesh, and so are upper limits
method and order                E (eV)        gap (eV)  net moment (μB)  moments (μB)
r2SCAN+EpsX+D4, lowest order    -45503.373    2.851     0.0              O |m| 0.00 to 0.12 V +0.81,+1.43,-0.81,-1.43,-0.81,-1.43,+0.81,+1.43
r2SCAN+EpsX+D4, parallel spins  -45503.3816   2.757     12.0             O |m| 0.00 to 0.12 V +0.82,+1.43,+0.82,+1.43,+0.82,+1.43,+0.82,+1.43
HSE06+D4, lowest order          -45415.93318  2.23      0.0              O |m| 0.00 to 0.11 V +0.80,+1.41,-0.80,-1.41,-0.80,-1.41,+0.80,+1.41

The lowest order's own cell after that relaxation, and its moments over 0.3 μB, polymorph S52
a =  -3.3519   5.7718   0.0449  (Å; length 6.675)
b =  -7.4957  -5.6879  -0.5372  (Å; length 9.425)
c =   2.8191  -0.3299  10.7481  (Å; length 11.117)
element  fractional position   moment (μB)
V        0.5605 0.2064 0.7494  +0.81
V        0.8912 0.0475 0.3879  +1.43
V        0.9397 0.2931 0.2501  -0.81
V        0.6089 0.4520 0.6116  -1.43
V        0.0605 0.7064 0.7493  -0.81
V        0.3913 0.5475 0.3879  -1.43
V        0.4396 0.7931 0.2501  +0.81
V        0.1089 0.9520 0.6116  +1.43

Starting structure, polymorph S53, from a relaxation in r²SCAN+rVV10 that was later run again
atoms  volume (Å³ an atom)
48     12.676

The state that goes on, after relaxation of the cell and atoms in r²SCAN+D4, polymorph S53
state    atoms  volume (Å³ an atom)  space group  E (eV)        gap (eV)  moments (μB)
start 1  48     13.563               P-1          -45522.43463  0.65      O |m| 0.00 to 0.15 V +0.63,-1.35,+0.63,-1.35,+1.00,+1.17,+1.00,+1.17

The primitive cell to which the supercells and wavevectors below refer, and its spins, polymorph S53
a =   6.1987  -0.0310  -0.0664  (Å; length 6.199)
b =   3.3644   9.9735  -0.0577  (Å; length 10.526)
c =  -0.5559  -1.4451  10.5216  (Å; length 10.635)
element  fractional position   moment (μB)
V        0.3697 0.1507 0.2725  +0.63
V        0.8155 0.0376 0.5853  -1.35
V        0.6312 0.3525 0.7291  +0.63
V        0.1854 0.4655 0.4160  -1.35
V        0.3546 0.6286 0.2655  +1.00
V        0.8287 0.5451 0.6163  +1.17
V        0.6462 0.8747 0.7360  +1.00
V        0.1721 0.9580 0.3850  +1.17

Collinear spin orders in r²SCAN, polymorph S53: the lowest 14 of 33, each against parallel spins in its own supercell (rows of the matrix on the primitive cell)
supercell    spins             above parallel (meV a primitive cell)  gap (eV)
100/010/001  uuuudddd          -47.276                                0.69
100/010/001  udduuddu          -42.767                                0.74
100/011/002  udduddddduududdu  -41.719                                0.64
100/020/001  duuduuuuudduduud  -39.136                                0.68
100/020/001  uuuuuddudddduddu  -24.824                                0.66
100/020/001  duududduddddduud  -23.976                                0.65
110/020/001  duuduuuuuddudddd  -15.982                                0.71
101/010/002  dddduuuuuuuudddd  -8.012                                 0.73
100/010/001  udduduud          -0.647                                 0.79
101/010/002  duudduududduuddu  8.469                                  0.64
110/020/001  uuuuudduddddduud  16.772                                 0.68
110/020/001  dduddddduddduuuu  77.990                                 0.74
100/010/001  ududuuuu          148.752                                0.65
110/020/001  dududuududududdu  149.261                                0.81


Heisenberg fit, E = −Σ J s·s′ over pairs of unit spins within 7.0 Å, polymorph S53: 17 orders, rms energy 101.230 meV, rms miss of an order that is left out 28.771 meV
pair  distance (Å)  pairs a cell  J (meV)         error (meV)
V–V   2.96–3.09     6             -5.316          1.791
V–V   3.30–3.36     4             50.613          2.500
V–V   4.25–4.26     2             -2.928          2.051
V–V   4.62–4.65     4             -3.491          2.094
V–V   4.89–5.01     4             1.923           1.304
V–V   5.13–5.22     4             -0.343          1.556
V–V   5.33–5.52     14            0.810           0.949
V–V   5.69–5.77     3             1.061           1.827
V–V   5.98–6.08     5             -0.464          1.144
V–V   6.18–6.36     14            0.751           0.523
V–V   6.52–6.72     6             not determined
V–V   6.80–6.95     9             not determined

Our DFT code, HSE06, polymorph S53, the lowest order, run in supercell 100/010/001
Crystal: 48 atoms, lattice volume = 651.013 Å³
Magnetization: 0.0000 μB (160.0000 up, 160.0000 down)
Absolute magnetization: 14.2596 μB (∫|ρ↑−ρ↓|, with the PAW one-centre terms)
E sigma→0 (E₀):  -45408.084033 eV

Our DFT code, HSE06, polymorph S53, a rival (udduuddu in 100/010/001), run in supercell 100/010/001
Crystal: 48 atoms, lattice volume = 651.013 Å³
Magnetization: 0.0000 μB (160.0000 up, 160.0000 down)
Absolute magnetization: 14.2815 μB (∫|ρ↑−ρ↓|, with the PAW one-centre terms)
E sigma→0 (E₀):  -45408.054380 eV

That rival above the lowest order, polymorph S53. It is the closest among the orders that fit one supercell with the lowest, kept their moments before the hybrid and differ from it in the fitted pairs' alignments. The hybrid's difference is rounded to a hundredth of a meV
functional  meV a primitive cell
r²SCAN      4.509
HSE06       29.650

Classical Monte Carlo on the fitted couplings, without anisotropy, polymorph S53. Those that aren't determined keep the damped fit's own values. The order parameter m is the root of the spins' share in their strongest wavevector, and the other columns are the largest cell's. χ is from the net moment's mean square with nothing subtracted, so in a cell with a net moment it grows with the cell
T (K)  m, 768 spins  m, 1024 spins  m, 3456 spins  C (k_B a spin)  χ (μB/T a spin)  net moment / saturation  wavevector
8.12   0.822         0.914          0.899          0.97            0.00347          0.005                    0.25 0.833 0.333
10     0.792         0.892          0.871          1.14            0.00392          0.006                    0.25 0.833 0.333
13.3   0.742         0.849          0.822          1.17            0.00318          0.007                    0.25 0.833 0.333
17.7   0.628         0.794          0.749          1.11            0.00388          0.008                    0.25 0.833 0.333
21.9   0.419         0.711          0.663          1.32            0.00359          0.009                    0.25 0.833 0.333
29     0.353         0.478          0.335          1.21            0.00394          0.011                    0.333 0.833 0.5
38.5   0.251         0.242          0.151          1.03            0.00434          0.013                    0.333 0.833 0.5
50     0.223         0.197          0.117          0.89            0.0045           0.015                    0.25 0.833 0.333
63.2   0.206         0.181          0.106          0.73            0.00398          0.016                    0.333 0.833 0.5

Peaks in that Monte Carlo, polymorph S53
spins  peak of m's variance (K)  maximum of smoothed C (K)  its height (k_B a spin)
768    23.21                     25.2                       1.26
1024   28.35                     27                         1.39
3456   25.48                     25.2                       1.39
peak of m's variance for 8 sets of couplings drawn from the fit's errors, each cooled through half as many temperatures, 768 spins (K): 50.19, 7.08, 37.65, 27.35, 38.95, 60.04, 24.87, 14.69
their standard deviation (K): 17.68
m at the lowest temperature (2 K), from the smallest cell to the largest: 0.967, 0.980, 0.974
the largest cell's strongest wavevector at the 25 temperatures below the peak: 0.25 0.833 0.333 at 25
its highest m there: 0.974

The lowest order after its own relaxation in r²SCAN+D4, polymorph S53
state         atoms  volume (Å³ an atom)  space group  E (eV)        gap (eV)  moments (μB)
lowest order  48     13.629               P-1          -45522.69582  0.657     O |m| 0.00 to 0.15 V +0.96,+1.19,+0.96,+1.19,-1.00,-1.16,-1.00,-1.17


Our DFT code, the lowest of the runs with spin–orbit coupling, polymorph S53. Fully relativistic potentials give this energy a zero of its own.
Magnetization: |M| = 0.0008 μB,  M = (+0.0006, +0.0003, -0.0003) μB
E sigma→0 (E₀):  -45509.061504 eV



Our DFT code, high-frequency dielectric tensor by linear response in HSE06, polymorph S53, and the hybrid's share of exact exchange
  3.430   -0.375   -0.328
 -0.375    6.586    1.840
 -0.328    1.840    4.825
3 / trace = 3 / 14.841 = 0.202
Our DFT code warned that the k-mesh looks too coarse for this response.

On the structure relaxed in r2SCAN+EpsX+D4, polymorph S53 (48 atoms, P-1, 13.452 Å³ an atom). The gaps are between the points of a coarse k-mesh, and so are upper limits
method and order                E (eV)        gap (eV)  net moment (μB)  moments (μB)
r2SCAN+EpsX+D4, lowest order    -45504.46891  2.751     0.0              O |m| 0.00 to 0.12 V +0.78,+1.43,+0.78,+1.43,-0.78,-1.43,-0.78,-1.43
r2SCAN+EpsX+D4, parallel spins  -45504.41299  2.611     12.0             O |m| 0.00 to 0.12 V +0.79,+1.44,+0.79,+1.44,+0.79,+1.45,+0.79,+1.45
HSE06+D4, lowest order          -45415.7933   2.235     0.0              O |m| 0.00 to 0.11 V +0.76,+1.41,+0.76,+1.41,-0.76,-1.42,-0.76,-1.42


Starting structure, polymorph S65, from a relaxation in r²SCAN+rVV10 that was later run again
atoms  volume (Å³ an atom)
48     13.479

The state that goes on, after relaxation of the cell and atoms in r²SCAN+D4, polymorph S65
state    atoms  volume (Å³ an atom)  space group  E (eV)        gap (eV)  moments (μB)
start 1  48     13.875               P-1          -45522.92485  0.463     O |m| 0.00 to 0.15 V +1.35,+1.13,+1.06,-0.56,+1.06,-0.56,+1.35,+1.13

The primitive cell to which the supercells and wavevectors below refer, and its spins, polymorph S65
a =   5.3922   0.0214   0.3509  (Å; length 5.404)
b =   2.0154   5.7759  -0.0794  (Å; length 6.118)
c =  -2.3130   1.1356  21.2216  (Å; length 21.377)
element  fractional position   moment (μB)
V        0.6314 0.6554 0.6269  +1.35
V        0.0070 0.1447 0.4430  +1.13
V        0.3753 0.3396 0.3731  +1.06
V        0.9916 0.8449 0.5564  -0.56
V        0.1252 0.6612 0.1268  +1.06
V        0.5088 0.1559 0.9435  -0.56
V        0.8690 0.3454 0.8730  +1.35
V        0.4935 0.8561 0.0569  +1.13

Collinear spin orders in r²SCAN, polymorph S65: the lowest 14 of 32, each against parallel spins in its own supercell (rows of the matrix on the primitive cell)
supercell    spins                             above parallel (meV a primitive cell)  gap (eV)
101/011/002  ududdudududuudud (sizes changed)  -31.965                                0.94
100/010/001  udduuddu (sizes changed)          -9.540                                 0.90
101/011/002  dduuuudduudddduu (sizes changed)  4.936                                  0.86
101/010/002  dudududuudududud (sizes changed)  6.677                                  0.78
100/020/001  duududduudduduud (sizes changed)  14.442                                 0.87
100/010/001  udduduud (sizes changed)          16.336                                 0.73
200/010/001  duduuudddduddduu (sizes changed)  71.458                                 0.72
100/020/001  udduduuduuududdu (sizes changed)  76.113                                 0.71
110/020/001  uuddduuudduuudud (sizes changed)  82.289                                 0.70
110/020/001  ududdduuduuuuudd (sizes changed)  107.371                                0.81
100/020/001  dddduduuuuuududd (sizes changed)  134.127                                0.77
100/010/001  uuuddudd                          270.349                                0.62
100/010/001  udddddud                          295.726                                0.43
200/010/001  uuuuududdudddudu (sizes changed)  297.343                                0.60
sizes changed or none kept: the order's moments changed size by over a third, or vanished. It is ranked, but left out of any Heisenberg fit

The order that is called the lowest from here on, polymorph S65
ududdudududuudud (sizes changed) in 101/011/002

The lowest order after its own relaxation in r²SCAN+D4, polymorph S65. A supercell has its own k-mesh, so this energy doesn't compare with the primitive cell's
state         atoms  volume (Å³ an atom)  space group  E (eV)        gap (eV)  moments (μB)
lowest order  96     13.878               P-1          -91046.80902  1.027     O |m| 0.00 to 0.15 V |m| 1.05 to 1.12


Our DFT code, the lowest of the runs with spin–orbit coupling, polymorph S65. Fully relativistic potentials give this energy a zero of its own.
Magnetization: |M| = 0.0000 μB,  M = (+0.0000, +0.0000, -0.0000) μB
E sigma→0 (E₀):  -91019.673188 eV

Our DFT code, high-frequency dielectric tensor by linear response in HSE06, polymorph S65, and the hybrid's share of exact exchange
  6.762   -1.338    2.620
 -1.338    4.477   -1.478
  2.620   -1.478    5.991
3 / trace = 3 / 17.230 = 0.174
Our DFT code warned that the k-mesh looks too coarse for this response.

On the structure relaxed in r2SCAN+EpsX+D4, polymorph S65 (96 atoms, P-1, 13.835 Å³ an atom). The gaps are between the points of a coarse k-mesh, and so are upper limits
method and order                E (eV)        gap (eV)  net moment (μB)  moments (μB)
r2SCAN+EpsX+D4, lowest order    -91014.30744  2.662     0.0              O |m| 0.00 to 0.13 V |m| 0.82 to 1.41
r2SCAN+EpsX+D4, parallel spins  -91014.33716  2.591     24.0             O |m| 0.00 to 0.13 V |m| 0.83 to 1.42
HSE06+D4, lowest order          -90831.92368  2.331     0.0              O |m| 0.00 to 0.11 V |m| 0.80 to 1.40

The lowest order's own cell after that relaxation, and its moments over 0.3 μB, polymorph S65
a =  -3.3883   5.7351  -0.4797  (Å; length 6.678)
b =  -7.4539  -5.7791  -0.1585  (Å; length 9.433)
c =   2.9792   0.8937  21.4403  (Å; length 21.665)
element  fractional position   moment (μB)
V        0.8176 0.1672 0.6240  +0.82
V        0.8000 0.6454 0.4443  -1.41
V        0.6861 0.3320 0.3741  +0.84
V        0.6953 0.8521 0.5562  -1.40
V        0.8176 0.1673 0.1240  -0.82
V        0.8001 0.6454 0.9443  +1.41
V        0.6861 0.3320 0.8741  -0.84
V        0.6953 0.8521 0.0562  +1.40
V        0.3140 0.6673 0.6258  -0.84
V        0.3048 0.1472 0.4437  +1.40
V        0.1825 0.8320 0.3759  -0.82
V        0.2001 0.3539 0.5556  +1.41
V        0.3140 0.6673 0.1258  +0.84
V        0.3048 0.1472 0.9437  -1.40
V        0.1825 0.8321 0.8759  +0.82
V        0.2001 0.3539 0.0556  -1.41

Starting structure, polymorph S9, from a relaxation in r²SCAN+rVV10 that was later run again
atoms  volume (Å³ an atom)
48     12.218

The state that goes on, after relaxation of the cell and atoms in r²SCAN+D4, polymorph S9
state    atoms  volume (Å³ an atom)  space group  E (eV)        gap (eV)  moments (μB)
start 1  48     12.363               P1           -45522.92892  0.374     O |m| 0.00 to 0.19 V +1.23,+1.16,+1.06,+0.97,+1.14,+1.01,+1.18,+1.04

The primitive cell to which the supercells and wavevectors below refer, and its spins, polymorph S9
a =   6.0235  -0.0160  -0.0257  (Å; length 6.024)
b =   1.8084   9.5925   0.0200  (Å; length 9.762)
c =  -0.0353   3.5144  10.2754  (Å; length 10.860)
element  fractional position   moment (μB)
V        0.6221 0.2152 0.4697  +1.23
V        0.9717 0.0177 0.3452  +1.16
V        0.8999 0.2808 0.0298  +1.06
V        0.5504 0.4789 0.1538  +0.97
V        0.1401 0.7018 0.9631  +1.15
V        0.4825 0.5151 0.8339  +1.01
V        0.3840 0.7963 0.5290  +1.18
V        0.0397 0.9854 0.6607  +1.04

Collinear spin orders in r²SCAN, polymorph S9: the lowest 14 of 34, each against parallel spins in its own supercell (rows of the matrix on the primitive cell)
supercell    spins                             above parallel (meV a primitive cell)  gap (eV)
100/010/001  uuuudddd                          -39.566                                0.42
101/010/002  dddduuuuuuuudddd                  -19.879                                0.49
100/010/001  udduduud                          -17.440                                0.42
101/010/002  duudduududduuddu                  -0.331                                 0.47
100/010/001  udduuddu                          -0.256                                 0.41
100/010/001  uuuuddud (sizes changed)          222.786                                0.26
100/010/001  uuduuddu (sizes changed)          233.412                                0.41
100/010/001  udduuduu (sizes changed)          244.374                                0.23
100/010/001  uuuuuudu (sizes changed)          245.070                                0.17
100/010/001  uududuud (sizes changed)          311.124                                0.47
100/010/001  uuuddddu (sizes changed)          406.056                                0.37
100/010/001  ududuuuu (sizes changed)          418.791                                0.37
101/010/002  ddddududuuuududu (sizes changed)  481.702                                0.34
101/011/002  uudududdddududuu (sizes changed)  488.265                                0.33
sizes changed or none kept: the order's moments changed size by over a third, or vanished. It is ranked, but left out of any Heisenberg fit

The order that is called the lowest from here on, polymorph S9
uuuudddd in 100/010/001

Heisenberg fit, E = −Σ J s·s′ over pairs of unit spins within 7.0 Å, polymorph S9: 5 orders, rms energy 21.284 meV, rms miss of an order that is left out 20.265 meV
pair  distance (Å)  pairs a cell  J (meV)         error (meV)
V–V   3.14–3.28     8             not determined
V–V   3.35–3.54     6             not determined
V–V   4.44–4.62     4             not determined
V–V   4.65–4.80     5             not determined
V–V   4.96–5.03     5             not determined
V–V   5.43–5.63     4             not determined
V–V   5.83–6.02     13            not determined
V–V   6.05–6.23     3             not determined
V–V   6.26–6.44     10            not determined
V–V   6.48–6.67     7             not determined
V–V   6.69–6.87     2             not determined
V–V   6.91–6.97     8             not determined

Our DFT code, HSE06, polymorph S9, the lowest order, run in supercell 101/010/002
Crystal: 96 atoms, lattice volume = 1186.843 Å³
Magnetization: 0.0000 μB (320.0000 up, 320.0000 down)
Absolute magnetization: 30.0309 μB (∫|ρ↑−ρ↓|, with the PAW one-centre terms)
E sigma→0 (E₀):  -90813.347080 eV

Our DFT code, HSE06, polymorph S9, a rival (dddduuuuuuuudddd in 101/010/002), run in supercell 101/010/002
Crystal: 96 atoms, lattice volume = 1186.843 Å³
Magnetization: 0.0000 μB (320.0000 up, 320.0000 down)
Absolute magnetization: 30.4156 μB (∫|ρ↑−ρ↓|, with the PAW one-centre terms)
E sigma→0 (E₀):  -90813.305077 eV


No Monte Carlo for polymorph S9, as the fit doesn't determine the couplings: it misses an order that is left out by over two fifths of the rms energy
range of the orders' energies, a spin, over k_B (K): 57.4

The lowest order after its own relaxation in r²SCAN+D4, polymorph S9
state         atoms  volume (Å³ an atom)  space group  E (eV)        gap (eV)  moments (μB)
lowest order  48     12.37                P1           -45522.97383  0.447     O |m| 0.00 to 0.19 V +1.22,+1.07,+1.12,+0.96,-1.16,-1.01,-1.18,-1.00


Our DFT code, the lowest of the runs with spin–orbit coupling, polymorph S9. Fully relativistic potentials give this energy a zero of its own.
Magnetization: |M| = 0.0020 μB,  M = (-0.0001, -0.0018, +0.0008) μB
E sigma→0 (E₀):  -45509.026675 eV

Our DFT code, high-frequency dielectric tensor by linear response in HSE06, polymorph S9, and the hybrid's share of exact exchange
  4.408   -0.557    0.379
 -0.557    5.222   -1.362
  0.379   -1.362    7.712
3 / trace = 3 / 17.341 = 0.173
Our DFT code warned that the k-mesh looks too coarse for this response.

On the structure relaxed in r2SCAN+EpsX+D4, polymorph S9 (48 atoms, P1, 12.33 Å³ an atom). The gaps are between the points of a coarse k-mesh, and so are upper limits
method and order                E (eV)        gap (eV)  net moment (μB)  moments (μB)
r2SCAN+EpsX+D4, lowest order    -45506.84378  2.445     0.0              O |m| 0.00 to 0.16 V +1.42,+0.80,+1.41,+0.79,-1.40,-0.81,-1.41,-0.78
r2SCAN+EpsX+D4, parallel spins  -45506.81204  2.394     12.0             O |m| 0.00 to 0.16 V +1.42,+0.80,+1.41,+0.79,+1.39,+0.81,+1.41,+0.78
HSE06+D4, lowest order          -45415.4862   2.181     0.0              O |m| 0.00 to 0.14 V +1.41,+0.78,+1.41,+0.77,-1.39,-0.79,-1.41,-0.77

The lowest order's own cell after that relaxation, and its moments over 0.3 μB, polymorph S9
a =   5.9880   0.0087   0.0064  (Å; length 5.988)
b =   1.8370   9.5584  -0.0034  (Å; length 9.733)
c =   0.0342   3.4635  10.3415  (Å; length 10.906)
element  fractional position   moment (μB)
V        0.6201 0.2088 0.4761  +1.42
V        0.9738 0.0274 0.3402  +0.80
V        0.9008 0.2897 0.0199  +1.41
V        0.5498 0.4733 0.1574  +0.79
V        0.1405 0.6947 0.9704  -1.40
V        0.4829 0.5204 0.8316  -0.81
V        0.3833 0.7997 0.5231  -1.42
V        0.0392 0.9770 0.6633  -0.78
